# The removal of an element for F1-1: KRb3Ca6Au2F18

Its self-consistent runs, the preliminary ones and those for corrections included. Energies and band edges depend on the cutoff and k-points, and different programs and functionals share no zero
| Program | Functional | Cutoff (eV) | Cell | Å³/atom | k-points | Energy (eV) | Pressure (GPa) | Largest force (eV/Å) |
| --- | --- | --- | --- | --- | --- | --- | --- | --- |
| VASP | r2scan+rvv10 (spin) | 500 | Rb6Ca12Au4F36 | 16.673 | 5 | −728.93309 |  | 0.4011 |
| VASP | r2scan+rvv10 (spin) | 600 | Rb6Ca12Au4F36 | 16.165 | 7 | −729.05571 | 0.039 | 0.0076 |
| VASP | r2scan+rvv10 (spin) | 600 | Rb6Ca12Au4F36 | 16.165 | 22 | −729.06088 | −0.005 | 0.0118 |
| VASP | r2scan+rvv10 (spin) | 500 | Rb6Ca12Au4F36 | 16.608 | 5 | −726.44547 |  | 1.5341 |
| VASP | r2scan+rvv10 | 500 | Rb6Ca12Au4F36 | 16.165 | 7 | −728.79917 |  | 0.1392 |
| VASP | r2scan+rvv10 (spin) | 500 | Rb6Ca12Au4F36 | 16.165 | 7 | −729.16581 |  | 0.0483 |
| VASP | r2scan+rvv10 (spin) | 500 | Rb6Ca12Au4F36 | 16.165 | 7 | −729.16583 |  | 0.0473 |
| VASP | r2scan+rvv10 (spin) | 500 | Rb6Ca12Au4F36 | 16.165 | 7 | −729.16594 |  | 0.0483 |
| VASP | r2scan+rvv10 (spin) | 600 | Rb6Ca12Au4F36 | 16.165 | 14 | −729.06051 | −0.034 | 0.0118 |
| VASP | r2scan+rvv10 (spin) | 600 | Rb6Ca12Au4F36 | 16.165 | 14 | −729.06051 | −0.014 | 0.0117 |
| VASP | r2scan+rvv10 (spin) | 500 | Ca1F2 | 13.533 | 10 | −30.16720 |  | 0.0000 |
| VASP | r2scan+rvv10 | 600 | Ca1F2 | 13.219 | 8 | −30.17696 | 0.033 | 0.0000 |
| VASP | r2scan+rvv10 | 600 | Ca1F2 | 13.219 | 29 | −30.17706 | 0.017 | 0.0000 |
| VASP | r2scan+rvv10 (spin) | 500 | Rb2Au2F8 | 16.963 | 11 | −176.55434 |  | 0.0459 |
| VASP | r2scan+rvv10 | 600 | Rb2Au2F8 | 16.367 | 6 | −176.56211 | 0.017 | 0.0237 |
| VASP | r2scan+rvv10 | 600 | Rb2Au2F8 | 16.367 | 26 | −176.56182 | −0.005 | 0.0242 |
| VASP | r2scan+rvv10 (spin) | 500 | Rb1Ca1F3 | 17.588 | 8 | −54.77067 |  | 0.0000 |
| VASP | r2scan+rvv10 | 600 | Rb1Ca1F3 | 17.333 | 6 | −54.78184 | −0.008 | 0.0000 |
| VASP | r2scan+rvv10 | 600 | Rb1Ca1F3 | 17.333 | 19 | −54.78236 | −0.062 | 0.0000 |
| VASP | r2scan+rvv10 (spin) | 500 | Rb2Au2F8 | 18.985 | 6 | −176.42078 |  | 0.0086 |
| VASP | r2scan+rvv10 | 600 | Rb2Au2F8 | 18.280 | 5 | −176.43380 | 0.113 | 0.0112 |
| VASP | r2scan+rvv10 | 600 | Rb2Au2F8 | 18.280 | 18 | −176.43438 | 0.094 | 0.0122 |
| VASP | r2scan+rvv10 (spin) | 600 | Rb6Ca12Au4F36 | 16.165 | 14 | −729.06052 | −0.004 | 0.0133 |
